# Phonons of SiO2 in DFT: Si3Sn2Se9O

Calculated with VASP (r²SCAN+rVV10) and phonopy.

## The displacements

| Run | Atom | Displacement (Å) | Energy above the undisplaced cell (meV) | Restoring force over displacement (eV/Å²) | Electronic steps |
| --- | --- | --- | --- | --- | --- |
| 1 | O 1 | 0.0200 0.0000 0.0000 | 7.86 | 15.916 | 9 |
| 2 | O 1 | −0.0100 0.0173 0.0000 | 8.60 | 19.418 | 9 |
| 3 | O 1 | 0.0000 0.0000 0.0200 | 9.84 | 26.947 | 9 |
| 4 | Si 49 | 0.0200 0.0000 0.0000 | 14.38 | 48.061 | 9 |
| 5 | Si 49 | 0.0000 0.0000 0.0200 | 14.59 | 49.472 | 9 |
| 6 | O 1 | −0.0200 0.0000 0.0000 | 8.00 | 16.347 | 9 |
| 7 | O 1 | 0.0100 −0.0173 0.0000 | 8.47 | 18.898 | 9 |
| 8 | O 1 | 0.0000 0.0000 −0.0200 | 10.12 | 25.936 | 9 |
| 9 | Si 49 | −0.0200 0.0000 0.0000 | 14.73 | 50.507 | 9 |
| 10 | Si 49 | 0.0000 0.0000 −0.0200 | 14.59 | 49.473 | 9 |

## The run that the report quotes

```
DAV:   3    -0.704709382681E+03    0.89204E-02   -0.37510E-01   792   0.144E+00    0.201E+00
DAV:   4    -0.704689977131E+03    0.19406E-01   -0.68201E-02   800   0.937E-01    0.235E-01
DAV:   5    -0.704690040621E+03   -0.63490E-04   -0.40538E-03   808   0.221E-01    0.566E-02
DAV:   6    -0.704690086306E+03   -0.45685E-04   -0.11551E-04   800   0.371E-02    0.420E-02
DAV:   7    -0.704690117133E+03   -0.30827E-04   -0.34331E-05   792   0.213E-02    0.862E-03
DAV:   8    -0.704690121991E+03   -0.48581E-05   -0.16341E-06   464   0.802E-03    0.370E-03
DAV:   9    -0.704690121037E+03    0.95381E-06   -0.11146E-06   440   0.426E-03
   1 F= -.70469012E+03 E0= -.70469012E+03  d E =-.451076E-30
```

```
  FREE ENERGIE OF THE ION-ELECTRON SYSTEM (eV)
  ---------------------------------------------------
  free  energy   TOTEN  =      -704.69012104 eV

  energy  without entropy=     -704.69012104  energy(sigma->0) =     -704.69012104
 POSITION                                       TOTAL-FORCE (eV/Angst)
 -----------------------------------------------------------------------------------
      3.54496      1.17061      2.38633        -0.063620     -0.005868      0.009932
      8.40930      1.17061      2.38633         0.012434      0.001678      0.010070
      1.11279      5.38326      2.38633         0.001969     -0.010612      0.007456
      5.97713      5.38326      2.38633         0.010432      0.012858      0.010490
      3.54496      1.17061      7.76040        -0.006346     -0.003769      0.007367
      8.40930      1.17061      7.76040         0.008576      0.001560      0.009873
      1.11279      5.38326      7.76040         0.001204     -0.007581      0.003545
      5.97713      5.38326      7.76040         0.003929      0.004512      0.010581
      2.07809      2.48472      4.17769        -0.478484      0.073693      0.171457
      6.94243      2.48472      4.17769         0.039683      0.004338     -0.002371
     -0.35409      6.69737      4.17769        -0.000924     -0.003107      0.003474
      4.51026      6.69737      4.17769         0.001041      0.008012      0.004402
      2.07809      2.48472      9.55176        -0.005522      0.002607      0.005970
      6.94243      2.48472      9.55176         0.005041      0.001873     -0.000403
     -0.35409      6.69737      9.55176        -0.001135      0.001200      0.003644
      4.51026      6.69737      9.55176         0.001281      0.005105      0.001157
      1.67347      0.55732      0.59497        -0.005599      0.000607      0.004495
      6.53781      0.55732      0.59497         0.000181     -0.004262      0.002830
     -0.75870      4.76996      0.59497         0.001739     -0.004659      0.006608
      4.10564      4.76996      0.59497        -0.005805      0.009450     -0.011096
      1.67347      0.55732      5.96905        -0.008384      0.029124     -0.028451
      6.53781      0.55732      5.96905         0.015438     -0.013517      0.017087
     -0.75870      4.76996      5.96905         0.003961     -0.007471      0.005664
      4.10564      4.76996      5.96905        -0.009216      0.004741      0.004872
     -0.35409      1.72793      4.77911         0.042146     -0.000255     -0.001188
      4.51026      1.72793      4.77911        -0.216583      0.081444     -0.187480
     -2.78626      5.94057      4.77911         0.002349      0.001556     -0.002700
      2.07809      5.94057      4.77911        -0.003462     -0.008843     -0.004353
     -0.35409      1.72793     10.15318         0.004476     -0.000669     -0.000929
      4.51026      1.72793     10.15318        -0.004884     -0.004453     -0.007097
     -2.78626      5.94057     10.15318         0.002346     -0.000746     -0.003595
      2.07809      5.94057     10.15318        -0.003684     -0.002944     -0.005723
      1.11279      3.04204      1.19639         0.007300     -0.000826      0.008552
      5.97713      3.04204      1.19639         0.010862     -0.002225     -0.018170
     -1.31939      7.25468      1.19639         0.001241      0.003968     -0.000997
      3.54496      7.25468      1.19639         0.002622      0.003021     -0.003440
      1.11279      3.04204      6.57046         0.020814     -0.015262     -0.035922
      5.97713      3.04204      6.57046         0.009977      0.015246      0.015429
     -1.31939      7.25468      6.57046        -0.002700      0.001688     -0.002723
      3.54496      7.25468      6.57046         0.004390      0.000169     -0.003312
     -0.75870      3.65533      2.98775         0.011430      0.000833     -0.006662
      4.10564      3.65533      2.98775        -0.115446     -0.128309      0.048032
     -3.19087      7.86798      2.98775        -0.001728      0.013806     -0.004544
      1.67347      7.86798      2.98775         0.000091     -0.005372     -0.008825
     -0.75870      3.65533      8.36183         0.004708      0.002080     -0.012685
      4.10564      3.65533      8.36183        -0.006776      0.000865     -0.005046
     -3.19087      7.86798      8.36183        -0.001592      0.006962     -0.013624
      1.67347      7.86798      8.36183        -0.002551     -0.001736     -0.005265
      3.53986      2.25943      3.58272         1.011215      0.025548     -0.055261
     -1.30448      2.25943      3.58272        -0.051749      0.000705     -0.005080
      1.12769      6.47207      3.58272         0.001427      0.016621      0.000880
     -3.73665      6.47207      3.58272        -0.007631     -0.024884     -0.002972
      3.55986      2.25943      8.95679         0.011762      0.000080      0.000475
     -1.30448      2.25943      8.95679        -0.009639     -0.005141      0.000609
      1.12769      6.47207      8.95679         0.004713      0.003925      0.002817
     -3.73665      6.47207      8.95679        -0.003577     -0.008687      0.000354
      2.60896      0.00000      1.79136         0.000269     -0.022271     -0.021440
      7.47331      0.00000      1.79136        -0.010622     -0.000360      0.000790
      0.17679      4.21265      1.79136        -0.015312      0.015557     -0.008874
      5.04113      4.21265      1.79136        -0.034841     -0.042043      0.044273
      2.60896      0.00000      7.16543         0.021959     -0.006908      0.016493
      7.47331      0.00000      7.16543        -0.013958      0.004744     -0.010178
      0.17679      4.21265      7.16543        -0.016325      0.019340      0.011208
      5.04113      4.21265      7.16543         0.006444     -0.015755     -0.011751
      1.12769      1.95322      0.00000        -0.000014     -0.005920     -0.013362
      5.99204      1.95322      0.00000        -0.000132      0.011897      0.014522
     -1.30448      6.16586      0.00000        -0.001659      0.002328     -0.002638
      3.55986      6.16586      0.00000         0.006521     -0.006247      0.004973
      1.12769      1.95322      5.37408        -0.097745     -0.033585      0.099519
      5.99204      1.95322      5.37408        -0.097032      0.005874     -0.059189
     -1.30448      6.16586      5.37408        -0.000409      0.006165     -0.003925
      3.55986      6.16586      5.37408         0.009114     -0.001492      0.001371
 -----------------------------------------------------------------------------------
    total drift:                               -0.000078     -0.000789     -0.000422
```

## Frequencies at the wave vectors that the supercell holds, in THz

(0.000, 0.000, 0.500): 1.74 4.11 4.11 5.24 5.68 5.68 6.23 8.23 8.23 11.99 12.46 12.91 12.91 13.96 13.96 17.46 17.46 23.52 23.74 23.99 23.99 31.80 32.38 32.38 33.37 36.39 36.39

(0.500, 0.000, 0.000): 2.17 4.15 4.36 4.48 5.29 7.15 8.19 9.20 9.75 10.58 10.98 12.66 12.97 13.29 14.43 15.57 19.57 21.68 23.97 24.51 24.70 31.90 32.38 32.48 34.49 35.24 35.86

(0.500, 0.500, 0.500): 2.17 2.28 3.86 5.53 5.81 7.47 8.80 8.89 9.98 10.60 10.77 12.36 12.64 13.27 13.86 16.10 18.59 21.71 24.13 24.32 25.70 32.10 32.18 32.22 34.69 35.06 35.28

Further known sources of error: the phonons' missing dipole–dipole term; the form of the fit or interpolation.
